# Thermodynamic integration for Er3Bi2Sb: Er3Bi8Sb

Its self-consistent runs, the preliminary ones and those for corrections included. Energies and band edges depend on the cutoff and k-points, and different programs and functionals share no zero
| Program | Functional | Cutoff (eV) | Cell | Å³/atom | k-points | Energy (eV) | Pressure (GPa) | Largest force (eV/Å) |
| --- | --- | --- | --- | --- | --- | --- | --- | --- |
| VASP | r2scan+rvv10 (4f in the core) | 600 | Er3Bi2Sb1 | 29.587 | 31 | −249.00058 | −0.038 | 0.0159 |
| VASP | r2scan+rvv10 (4f in the core) | 600 | Er12Bi8Sb4 | 36.884 | 20 | −970.19139 | −1.754 | 3.3543 |
| VASP | r2scan+rvv10 (4f in the core) | 600 | Er12Bi8Sb4 | 29.467 | 20 | −993.81812 | 1.385 | 1.7221 |
| VASP | r2scan+rvv10 (4f in the core) | 600 | Er9Bi6Sb3 | 44.677 | 25 | −724.13775 | −2.505 | 2.5774 |
| VASP | r2scan+rvv10 (4f in the core) | 600 | Er9Bi6Sb3 | 34.648 | 26 | −737.20694 | −2.680 | 4.5516 |
| VASP | r2scan+rvv10 (4f in the core) | 600 | Er12Bi8Sb4 | 41.604 | 20 | −967.37663 | −3.275 | 2.7633 |
| VASP | r2scan+rvv10 (4f in the core) | 600 | Er12Bi8Sb4 | 32.332 | 20 | −988.43837 | −1.365 | 2.6441 |
| VASP | r2scan+rvv10 (4f in the core) | 600 | Er9Bi6Sb3 | 33.820 | 25 | −737.83727 | −2.648 | 3.3300 |
| VASP | r2scan+rvv10 (4f in the core) | 600 | Er9Bi6Sb3 | 32.086 | 26 | −741.40998 | −0.800 | 2.8584 |
| VASP | r2scan+rvv10 (4f in the core) | 600 | Er12Bi8Sb4 | 37.964 | 20 | −972.99117 | −3.435 | 2.5122 |
| VASP | r2scan+rvv10 (4f in the core) | 600 | Er12Bi8Sb4 | 32.237 | 20 | −989.78753 | −2.333 | 2.6098 |
| VASP | r2scan+rvv10 (4f in the core) | 600 | Er9Bi6Sb3 | 30.569 | 25 | −745.73768 | −1.105 | 1.6374 |
| VASP | r2scan+rvv10 (4f in the core) | 600 | Er9Bi6Sb3 | 31.588 | 26 | −742.82652 | −1.462 | 2.6715 |
| VASP | r2scan+rvv10 (4f in the core) | 600 | Er12Bi8Sb4 | 30.349 | 20 | −992.30186 | 0.069 | 2.2243 |
| VASP | r2scan+rvv10 (4f in the core) | 600 | Er12Bi8Sb4 | 41.647 | 20 | −966.13131 | −3.063 | 2.5858 |
| VASP | r2scan+rvv10 (4f in the core) | 600 | Er9Bi6Sb3 | 32.202 | 25 | −743.37770 | −2.146 | 2.1808 |
| VASP | r2scan+rvv10 (4f in the core) | 600 | Er9Bi6Sb3 | 38.145 | 26 | −726.20933 | −1.153 | 2.0411 |
| VASP | r2scan+rvv10 (4f in the core) | 600 | Er12Bi8Sb4 | 41.896 | 20 | −965.77365 | −2.602 | 3.5239 |
| VASP | r2scan+rvv10 (4f in the core) | 600 | Er12Bi8Sb4 | 35.769 | 20 | −972.56838 | −3.211 | 2.2102 |
